# Carrier masses: Si3Ge3C10Se2S2N20F20, polymorph S4

The nominal charges in Si3Ge3C10Se2S2N20F20 are Si +4, Ge +4, C +4, Se +4, S +4, N -3 and F -1.

Band edges (VASP, r²SCAN without spin–orbit coupling; interpolated by BoltzTraP2)
| State | Share that it stands for at 300 K | k-points | Valence top (eV) | Conduction bottom (eV) | Gap (eV) | Fit's miss at held-out points (meV) |
| --- | --- | --- | --- | --- | --- | --- |
| S4 | 1.00 | 336 | 0.596 | 1.388 | 0.791 | 0.1 |

Effective masses at 300 K and a net doping of 10¹⁷ per cm³, in mₑ (BoltzTraP2; the conductivity mass is the harmonic mean of three perpendicular axes; k and [u v w], a lattice direction within 8°, refer to the cell that was run, which may be oblique and unlike the conventional one, and directions in round brackets are Cartesian in its frame; ± is the largest change with a tenth of the k-points left out)
| State | Carriers | Edge's character in the run that relaxed the cell | Edge at k | Valleys there, with spin | Band's width (eV) | Conductivity mass | Lightest | Heaviest | Density-of-states mass |
| --- | --- | --- | --- | --- | --- | --- | --- | --- | --- |
| S4 | holes | C p 81% | (0.5, 0.5, 0) | 2 | 1.36 | 0.358 ± 0.001 | 0.12 along [1 0 0] | over 30 along [0 0 1] | 2.6 |
| S4 | electrons | C p 60%, F p 11%, S p 10%, Se p 10% | (0, 0, 0.5) | 2 | 0.13 | 8.21 ± 0.01 | 2.8 along [0 1 0] | over 30 along [0 0 1] | 7.4 |

The undoped crystal, with the gap for atoms at rest widened by 2.13 eV, as the dielectric-dependent hybrid of r²SCAN widens it
| State | T (K) | Gap (eV) | N_c (per cm³) | N_v (per cm³) | Carriers of each kind (per cm³) |
| --- | --- | --- | --- | --- | --- |
| S4 | 300 | 2.92 | 5.0×10²⁰ | 1.0×10²⁰ | 6.9×10⁻⁵ |
| S4 | 600 | 2.92 | 8.2×10²⁰ | 1.5×10²⁰ | 1.9×10⁸ |
| S4 | 900 | 2.92 | 1.0×10²¹ | 1.8×10²⁰ | 2.9×10¹² |

No mobility from the Boltzmann equation
For holes: It would need the static permittivity and the elastic constants of this cell from DFT.
For electrons: The electrons' conductivity mass is over 3 electron masses, so they would go only about an atomic spacing between collisions, and band transport doesn't describe them.

Wall time and hardware
VASP, r²SCAN, the density and the bands at 336 k-points, with their fit; 60 atoms; 17086 s on 16 CPUs (AMD EPYC)
BoltzTraP2, four fits of the bands with their transport sums; 60 atoms; 13 s on 4 CPUs (AMD EPYC)
BoltzTraP2, one fit with the sums for the Hall factor; 60 atoms; 3 s on 16 CPUs (AMD EPYC)
